# Thermal expansion and heat capacity: Ga2Sb5F21, polymorph S5

The nominal charges in Ga2Sb5F21 are Ga +3, Sb +3 and F -1.

Thermal expansion and heat capacity of polymorph S5, from harmonic phonons in the learned potential
| At 300 K | Value | Error bar | The bar covers |
| --- | --- | --- | --- |
| Volume expansion, first order (10⁻⁶/K) | 99.7 | ±5.1 | supercell, mesh and strain; the two theories; the potential against DFT |
| Volume expansion, quasi-harmonic over volume (10⁻⁶/K) | 101.9 | ±5.0 | the two theories; the fit's range; the potential against DFT |
| Grüneisen parameter, αBV/Cv | 0.73 | ±0.02 | supercell, mesh and strain; the two theories; the potential against DFT |
| Cp (J/(K mol of atoms)) | 21.47 | ±0.05 | supercell, mesh and strain; the expansion's bar |
| Vibrational entropy (J/(K mol of atoms)) | 27.02 | ±0.38 | supercell, mesh and strain; the potential against DFT |
| Static bulk modulus (GPa) | 17.1 | ±0.5 | supercell, mesh and strain; the potential against DFT |
| Bulk modulus, quasi-harmonic over volume (GPa) | 14.8 | ±0.5 | the fit's range; the potential against DFT |
| Cp (J/(g K)) | 0.524 | ±0.001 | supercell, mesh and strain; the expansion's bar |
| Debye temperature of the hot limit, from the mean square frequency (K) | 603 | not calculated | nothing |

Linear expansion of S5 at 300 K, to first order (10⁻⁶/K)
| Run | Along a | Along b | Along c | Least principal value | Middle | Greatest |
| --- | --- | --- | --- | --- | --- | --- |
| Main | 48.5 | 18.7 | 34.4 | 8.3 | 35.0 | 56.4 |
| Repeated with other settings | 45.4 | 19.2 | 33.9 | 10.1 | 34.2 | 53.1 |

Against temperature
| T (K) | Volume expansion, first order (10⁻⁶/K) | Volume expansion, quasi-harmonic over volume (10⁻⁶/K) | Cp, first order (J/(g K)) | Bulk modulus, quasi-harmonic over volume (GPa) |
| --- | --- | --- | --- | --- |
| 100 | 73.4 | 69.9 | 0.275 | 16.0 |
| 200 | 93.5 | 92.6 | 0.444 | 15.4 |
| 300 | 99.7 | 101.9 | 0.524 | 14.8 |
| 400 | 102.3 | 107.7 | 0.565 | 14.1 |

Sources of the error bar on the first-order volume expansion of S5, added in quadrature
| Source | Arithmetic | Change (10⁻⁶/K) |
| --- | --- | --- |
| supercell, mesh and strain | 97.36 − 99.73 | −2.37 |
| the two theories | 101.85 − 99.73 | 2.12 |
| the potential against DFT | 99.73 × (0.97²/0.98 − 1) | −3.98 |

Limits and warnings
No bar covers anharmonicity beyond the quasi-harmonic level or the functional's error. The test against DFT enters only as overall ratios of the forces in a fixed cell, and strains nothing, so the potential's error can be far over these bars, most of all in the bulk modulus.
With the force constants interpolated between the supercell's own wave vectors, S5 has imaginary modes down to 0.47i THz, which are left out of any sum that meets them. At q = (0, −1/6, 0) in the conventional cell's reciprocal axes, interpolation gives 0.47i THz, and a supercell that holds that wave vector gives 0.30 THz. So that mode is an artefact of the interpolation. False softness tends to overstate the atoms' thermal motion, and makes other values that hang on the lowest modes less sure.
In S5 43% of the rms force at 600 K isn't harmonic, so its values at that temperature and above are rough.
No separate long-range electric term is added to the phonons, so the splitting of longitudinal from transverse optical modes is missing at Γ and rough near it.
Values above room temperature assume that the phase survives.

Wall time and hardware
The relaxation and the phonons at rest, under strain and at each volume, with their tests, in the learned potential, for S5 (28 atoms in the cell): 80 s on one H100 and 20 CPU cores, both shared with up to five other calculations.
